# A search for the first reaction for S90: Li4Fe2SnBr14

Its self-consistent runs, the preliminary ones and those for corrections included. Energies and band edges depend on the cutoff and k-points, and different programs and functionals share no zero
| Program | Functional | Cutoff (eV) | Cell | Å³/atom | k-points | Energy (eV) | Pressure (GPa) | Largest force (eV/Å) |
| --- | --- | --- | --- | --- | --- | --- | --- | --- |
| VASP | r2scan+rvv10 (spin) | 500 | Br4Fe1Li1 | 30.795 | 6 | −77.64751 |  | 0.0236 |
| VASP | r2scan+rvv10 (spin) | 600 | Br4Fe1Li1 | 29.513 | 5 | −77.72739 | 0.009 | 0.0032 |
| VASP | r2scan+rvv10 | 500 | Br4Fe1Li1 | 29.513 | 6 | −74.66889 |  | 0.7915 |
| VASP | r2scan+rvv10 (spin) | 500 | Br4Fe1Li1 | 29.513 | 6 | −77.66302 |  | 0.0158 |
| VASP | r2scan+rvv10 (spin) | 500 | Br8Fe2Li2 | 29.513 | 8 | −155.33601 |  | 0.0168 |
| VASP | r2scan+rvv10 (spin) | 500 | Br4Fe1Li1 | 29.513 | 8 | −77.66286 |  | 0.0157 |
| VASP | r2scan+rvv10 (spin) | 500 | Br8Fe2Li2 | 29.513 | 6 | −155.33927 |  | 0.0172 |
| VASP | r2scan+rvv10 (spin) | 600 | Br8Fe2Li2 | 29.513 | 16 | −155.48644 | −0.005 | 0.0072 |
| VASP | r2scan+rvv10 (spin) | 500 | Li2Sn1Br6 | 28.891 | 7 | −121.68470 |  | 0.0455 |
| VASP | r2scan+rvv10 | 600 | Li2Sn1Br6 | 26.961 | 7 | −121.74682 | −0.020 | 0.0007 |
| VASP | r2scan+rvv10 | 600 | Li2Sn1Br6 | 26.961 | 18 | −121.74903 | 0.016 | 0.0024 |
| VASP | r2scan+rvv10 (spin) | 500 | Fe2Br6 | 29.284 | 5 | −114.13127 |  | 0.0897 |
| VASP | r2scan+rvv10 (spin) | 600 | Fe2Br6 | 27.359 | 4 | −114.30813 | −0.013 | 0.0043 |
| VASP | r2scan+rvv10 | 500 | Fe2Br6 | 27.359 | 5 | −110.55017 |  | 1.2249 |
| VASP | r2scan+rvv10 (spin) | 500 | Fe2Br6 | 27.359 | 5 | −114.18077 |  | 0.0107 |
| VASP | r2scan+rvv10 (spin) | 500 | Fe2Br6 | 27.359 | 5 | −114.19057 |  | 0.0579 |
| VASP | r2scan+rvv10 (spin) | 500 | Fe4Br12 | 27.359 | 4 | −228.40691 |  | 0.0181 |
| VASP | r2scan+rvv10 (spin) | 500 | Fe2Br6 | 27.359 | 8 | −114.18059 |  | 0.0129 |
| VASP | r2scan+rvv10 (spin) | 500 | Fe4Br12 | 27.359 | 4 | −228.37696 |  | 0.0569 |
| VASP | r2scan+rvv10 (spin) | 600 | Fe2Br6 | 27.359 | 19 | −114.31892 | −0.237 | 0.0644 |
| VASP | r2scan+rvv10 (spin) | 600 | Fe4Br12 | 27.359 | 10 | −228.66598 | −0.038 | 0.0147 |
| VASP | r2scan+rvv10 (spin) | 500 | Li1Br1 | 20.878 | 10 | −20.60768 |  | 0.0000 |
| VASP | r2scan+rvv10 | 600 | Li1Br1 | 20.242 | 8 | −20.60864 | 0.021 | 0.0000 |
| VASP | r2scan+rvv10 | 600 | Li1Br1 | 20.242 | 29 | −20.61835 | −0.082 | 0.0000 |
| VASP | r2scan+rvv10 | 600 | O1H2 | 650.000 | 1 | −15.06427 | −0.002 | 0.0012 |
| VASP | r2scan+rvv10 (spin) | 500 | H24O12 | 7.553 | 6 | −189.25167 |  | 0.1471 |
| VASP | r2scan+rvv10 | 600 | H24O12 | 7.623 | 6 | −189.36414 | 0.038 | 0.0126 |
| VASP | r2scan+rvv10 | 600 | H24O12 | 7.623 | 16 | −189.36403 | −0.232 | 0.0126 |
| VASP | r2scan+rvv10 (spin) | 500 | H24O12 | 7.799 | 6 | −189.14530 |  | 0.1302 |
| VASP | r2scan+rvv10 | 600 | H24O12 | 7.701 | 6 | −189.29033 | 0.054 | 0.0072 |
| VASP | r2scan+rvv10 | 600 | H24O12 | 7.701 | 18 | −189.29000 | −0.189 | 0.0077 |
| VASP | r2scan+rvv10 (spin) | 500 | H8O4 | 6.227 | 12 | −63.04217 |  | 0.1829 |
| VASP | r2scan+rvv10 | 600 | H8O4 | 6.065 | 12 | −63.09342 | 0.128 | 0.0228 |
| VASP | r2scan+rvv10 | 600 | H8O4 | 6.065 | 40 | −63.09322 | −0.156 | 0.0229 |
| VASP | r2scan+rvv10 (spin) | 500 | Li4H8Br4O4 | 12.670 | 12 | −146.26922 |  | 0.2204 |
| VASP | r2scan+rvv10 | 600 | Li4H8Br4O4 | 12.389 | 7 | −146.34555 | −0.020 | 0.0103 |
| VASP | r2scan+rvv10 | 600 | Li4H8Br4O4 | 12.389 | 26 | −146.34974 | −0.140 | 0.0091 |
| VASP | r2scan+rvv10 (spin) | 500 | Fe4H8O4Br10 | 19.787 | 6 | −263.11524 |  | 0.2241 |
| VASP | r2scan+rvv10 (spin) | 600 | Fe4H8O4Br10 | 18.398 | 8 | −263.72347 | 0.022 | 0.0158 |
| VASP | r2scan+rvv10 | 500 | Fe4H8O4Br10 | 18.398 | 11 | −256.60181 |  | 0.8240 |
| VASP | r2scan+rvv10 (spin) | 500 | Fe4H8O4Br10 | 18.398 | 11 | −263.42830 |  | 0.0574 |
| VASP | r2scan+rvv10 (spin) | 500 | Fe4H8O4Br10 | 18.398 | 11 | −263.66763 |  | 0.1216 |
| VASP | r2scan+rvv10 (spin) | 500 | Fe4H8O4Br10 | 18.398 | 13 | −263.64829 |  | 0.0930 |
| VASP | r2scan+rvv10 (spin) | 600 | Fe4H8O4Br10 | 18.398 | 30 | −263.94994 | −0.367 | 0.1097 |
| VASP | r2scan+rvv10 (spin) | 500 | Fe6Br18 | 28.708 | 3 | −342.37186 |  | 0.1854 |
| VASP | r2scan+rvv10 (spin) | 600 | Fe6Br18 | 27.447 | 3 | −342.89350 | 0.038 | 0.0124 |
| VASP | r2scan+rvv10 (spin) | 600 | Fe6Br18 | 27.447 | 14 | −342.90688 | 0.046 | 0.0102 |
| VASP | r2scan+rvv10 | 500 | Fe6Br18 | 27.447 | 4 | −331.65147 |  | 1.2230 |
| VASP | r2scan+rvv10 (spin) | 500 | Fe6Br18 | 27.447 | 4 | −342.51620 |  | 0.0137 |
| VASP | r2scan+rvv10 (spin) | 500 | Fe6Br18 | 27.447 | 4 | −342.53520 |  | 0.0629 |
| VASP | r2scan+rvv10 (spin) | 500 | Fe6Br18 | 27.447 | 4 | −342.56293 |  | 0.0217 |
| VASP | r2scan+rvv10 (spin) | 500 | Fe6Br18 | 27.447 | 4 | −342.54144 |  | 0.0649 |
| VASP | r2scan+rvv10 (spin) | 500 | Fe6Br18 | 27.447 | 4 | −342.53971 |  | 0.0655 |
| VASP | r2scan+rvv10 (spin) | 600 | Fe6Br18 | 27.447 | 9 | −342.95371 | −0.009 | 0.0189 |
